# Phonons of ScTl3Br4Cl2 in DFT: ScTl8FeBr12Cl2

Calculated with VASP (r²SCAN+rVV10) and phonopy.

## The displacements

| Run | Atom | Displacement (Å) | Energy above the undisplaced cell (meV) | Restoring force over displacement (eV/Å²) | Electronic steps |
| --- | --- | --- | --- | --- | --- |
| 1 | Cl 1 | 0.0155 0.0000 0.0126 | 1.19 | 3.480 | 11 |
| 2 | Cl 1 | 0.0000 0.0155 0.0126 | 0.98 | 1.901 | 11 |
| 3 | Cl 1 | 0.0000 −0.0155 0.0126 | 0.67 | 6.091 | 11 |
| 4 | Sc 9 | 0.0155 0.0000 0.0126 | 1.89 | 8.486 | 11 |
| 5 | Sc 9 | 0.0000 0.0155 0.0126 | 1.97 | 8.924 | 11 |
| 6 | Br 13 | 0.0155 0.0000 0.0126 | 0.69 | 4.986 | 11 |
| 7 | Br 13 | 0.0000 0.0155 0.0126 | 1.00 | 3.191 | 11 |
| 8 | Br 13 | 0.0000 −0.0155 0.0126 | 0.12 | 2.375 | 11 |
| 9 | Br 21 | 0.0155 0.0000 0.0126 | 0.66 | 3.690 | 11 |
| 10 | Br 21 | 0.0000 0.0155 0.0126 | −0.16 | 2.048 | 11 |
| 11 | Br 21 | 0.0000 −0.0155 0.0126 | 1.19 | 2.084 | 11 |
| 12 | Tl 29 | 0.0155 0.0000 0.0126 | 0.42 | 1.486 | 11 |
| 13 | Tl 29 | 0.0000 0.0155 0.0126 | 0.43 | 1.529 | 10 |
| 14 | Tl 33 | 0.0155 0.0000 0.0126 | 0.16 | 1.003 | 11 |
| 15 | Tl 33 | 0.0000 0.0155 0.0126 | 0.53 | 1.466 | 11 |
| 16 | Tl 33 | 0.0000 −0.0155 0.0126 | −0.04 | 1.395 | 11 |
| 17 | Cl 1 | −0.0155 0.0000 −0.0126 | 0.25 | 3.558 | 11 |
| 18 | Cl 1 | 0.0000 −0.0155 −0.0126 | −0.18 | 1.937 | 11 |
| 19 | Cl 1 | 0.0000 0.0155 −0.0126 | 1.89 | 6.561 | 11 |
| 20 | Sc 9 | −0.0155 0.0000 −0.0126 | 1.54 | 8.481 | 11 |
| 21 | Sc 9 | 0.0000 −0.0155 −0.0126 | 1.60 | 8.753 | 11 |
| 22 | Br 13 | −0.0155 0.0000 −0.0126 | 1.40 | 5.291 | 11 |
| 23 | Br 13 | 0.0000 −0.0155 −0.0126 | 0.32 | 3.237 | 11 |
| 24 | Br 13 | 0.0000 0.0155 −0.0126 | 0.86 | 2.354 | 11 |
| 25 | Br 21 | −0.0155 0.0000 −0.0126 | 0.82 | 3.544 | 11 |
| 26 | Br 21 | 0.0000 −0.0155 −0.0126 | 1.01 | 2.028 | 11 |
| 27 | Br 21 | 0.0000 0.0155 −0.0126 | −0.31 | 2.110 | 11 |
| 28 | Tl 29 | −0.0155 0.0000 −0.0126 | 0.21 | 1.500 | 10 |
| 29 | Tl 29 | 0.0000 −0.0155 −0.0126 | 0.22 | 1.554 | 11 |
| 30 | Tl 33 | −0.0155 0.0000 −0.0126 | 0.29 | 1.031 | 11 |
| 31 | Tl 33 | 0.0000 −0.0155 −0.0126 | 0.09 | 1.468 | 10 |
| 32 | Tl 33 | 0.0000 0.0155 −0.0126 | 0.64 | 1.428 | 11 |

## The run that the report quotes

```
DAV:   5    -0.100138900082E+04   -0.33081E-03   -0.24389E-03   752   0.210E-01    0.907E-02
DAV:   6    -0.100138904209E+04   -0.41273E-04   -0.63153E-04   784   0.837E-02    0.334E-02
DAV:   7    -0.100138903525E+04    0.68423E-05   -0.81786E-05   632   0.399E-02    0.728E-03
DAV:   8    -0.100138903986E+04   -0.46147E-05   -0.18696E-05   600   0.182E-02    0.493E-03
DAV:   9    -0.100138904217E+04   -0.23029E-05   -0.13624E-06   312   0.805E-03    0.244E-03
DAV:  10    -0.100138904391E+04   -0.17473E-05   -0.86545E-07   344   0.955E-03    0.701E-04
DAV:  11    -0.100138904425E+04   -0.33563E-06   -0.54604E-07   336   0.584E-03
   1 F= -.10013890E+04 E0= -.10013890E+04  d E =-.145375E-45
```

```
  FREE ENERGIE OF THE ION-ELECTRON SYSTEM (eV)
  ---------------------------------------------------
  free  energy   TOTEN  =     -1001.38904425 eV

  energy  without entropy=    -1001.38904425  energy(sigma->0) =    -1001.38904425
 POSITION                                       TOTAL-FORCE (eV/Angst)
 -----------------------------------------------------------------------------------
      4.97435     -1.72785     10.97652        -0.032335     -0.022166      0.002484
      4.97435      7.27037     10.97652        -0.030761     -0.038478     -0.003230
      4.02387     -7.27037     10.97652         0.030335      0.036272      0.000388
      4.02387      1.72785     10.97652         0.012994      0.094300      0.055760
      7.27037     -4.97435     10.97936        -0.036419      0.030488      0.000791
      7.27037      4.02387     10.97936        -0.039672      0.028874     -0.000986
      1.72785     -4.02387     10.97936         0.036472     -0.031403      0.000854
      1.72785      4.97435     10.97936         0.038886     -0.031616     -0.000521
      4.49911      0.01552      9.29453         0.004843     -0.139214     -0.125522
      4.49911     -0.00000     16.60054         0.000273     -0.001086     -0.010410
      0.00000     -4.49911      5.35535        -0.000059      0.002086      0.014860
      0.00000      4.49911      5.35535         0.000130      0.002572      0.014933
      1.78824      5.07665      7.25581         0.021521     -0.022373      0.001709
      1.78824     -3.92157      7.25581         0.018600     -0.024310      0.000113
      7.20998     -5.07665     14.57444        -0.021032      0.022264      0.001888
      7.20998      3.92157     14.57444        -0.019121      0.021353      0.000317
      3.92157      1.78824     14.70007         0.022598      0.019319     -0.004526
      3.92157      1.78824      7.38144         0.022231      0.028982      0.003906
      5.07665     -1.78824      7.38144        -0.032483      0.007765      0.029745
      5.07665     -1.78824     14.70007        -0.022602     -0.021796     -0.000683
      1.93212     -0.64649      9.27442         0.020645      0.052386     -0.001957
      1.93212      8.35174      9.27442         0.011060      0.043652     -0.007613
      7.06611      0.64649     16.59305        -0.010907     -0.042854     -0.007539
      7.06611      0.64649      9.27442        -0.002076     -0.034100     -0.001781
      0.64649      1.93212      5.36283        -0.044713      0.010730      0.006446
      0.64649      1.93212     12.68146        -0.040582      0.010355      0.005761
      8.35174     -1.93212     12.68146         0.041558     -0.010355      0.006620
      8.35174      7.06611     12.68146         0.045597     -0.011735      0.005649
      4.49911     -4.49911      9.20915         0.000847      0.010147     -0.010822
      4.49911      4.49911      9.20915         0.000921      0.010304     -0.012020
      4.49911     -4.49911     12.74673        -0.000111      0.000802      0.004723
      4.49911      4.49911     12.74673         0.002743      0.015011      0.017014
      0.81294     -6.58888      9.14542         0.001983     -0.015941      0.005672
      0.81294      2.40935      9.14542        -0.005044     -0.019174      0.002874
      8.18529     -2.40935      9.14542        -0.005916      0.016367      0.002355
      8.18529     -2.40935     16.46404         0.001639      0.019480      0.005880
      6.58888     -8.18529     12.81047         0.014004     -0.005274     -0.003256
      6.58888      0.81294     12.81047         0.026936     -0.002541      0.002592
      2.40935     -0.81294     12.81047        -0.022129     -0.006531     -0.003124
      2.40935     -0.81294      5.49184        -0.010853     -0.002560      0.000656
 -----------------------------------------------------------------------------------
    total drift:                               -0.000064      0.000097     -0.000435
```

## Frequencies at the wave vectors that the supercell holds, in THz

(0.500, 0.500, 0.500): 0.71 0.78 0.78 0.78 0.84 0.87 0.95 0.95 1.00 1.00 1.10 1.11 1.11 1.16 1.16 1.20 1.36 1.36 1.40 1.51 1.51 1.53 1.88 1.93 2.03 2.07 2.07 2.15 2.24 2.29 2.59 2.59 2.63 2.68 2.68 2.84 3.05 3.17 3.28 3.28 3.64 3.64 3.72 3.93 4.03 4.03 4.05 4.12 4.27 4.27 5.10 5.43 6.04 6.04 7.30 7.48 8.28 8.55 8.62 8.62
